# HSE06 under pressure for F1-1: K2Ca2Ge3F18

Its self-consistent runs, the preliminary ones and those for corrections included. Energies and band edges depend on the cutoff and k-points, and different programs and functionals share no zero. A gap that is reported also takes in k-points off these meshes
| Program | Functional | Cutoff (eV) | Cell | Å³/atom | k-points | Energy (eV) | Band edges on its mesh (eV) | Pressure (GPa) | Largest force (eV/Å) |
| --- | --- | --- | --- | --- | --- | --- | --- | --- | --- |
| Our DFT code | r2scan+rvv10 | 500 | K4Ca4Ge6F36 | 13.866 | 22 | −68455.16643 | 0.8150 7.9393 | −0.028 | 0.0006 |
| Our DFT code | r2scan+rvv10 | 500 | K4Ca4Ge6F36 | 14.005 | 22 | −68455.14818 | 0.7351 7.8119 | −0.505 | 0.0005 |
| Our DFT code | r2scan+rvv10 | 500 | K4Ca4Ge6F36 | 14.005 | 22 | −68455.15096 | 0.7309 7.8207 | −0.443 | 0.0002 |
| Our DFT code | r2scan+rvv10 | 500 | K4Ca4Ge6F36 | 14.005 | 22 | −68455.15433 | 0.7290 7.8227 | −0.421 | 0.0009 |
| Our DFT code | r2scan+rvv10 | 500 | K4Ca4Ge6F36 | 13.866 | 22 | −68455.15567 | 0.8229 7.9332 | −0.070 | 0.0021 |
| Our DFT code | r2scan+rvv10 | 500 | K4Ca4Ge6F36 | 13.591 | 22 | −68455.13117 | 0.9885 8.1823 | 0.862 | 0.0003 |
| Our DFT code | r2scan+rvv10 | 500 | K4Ca4Ge6F36 | 14.146 | 22 | −68455.12814 | 0.6460 7.7022 | −0.842 | 0.0021 |
| Our DFT code | hse06 | 500 | K4Ca4Ge6F36 | 13.866 | 4 | −68343.05449 | −0.3204 8.3173 |  |  |
| Our DFT code | r2scan+rvv10 | 500 | K4Ca4Ge6F36 | 13.591 | 8 | −68455.13132 | 0.9885 8.1823 |  |  |
| Our DFT code | r2scan+rvv10 | 500 | K4Ca4Ge6F36 | 13.866 | 8 | −68455.16646 | 0.8150 7.9393 |  |  |
| Our DFT code | r2scan+rvv10 | 500 | K4Ca4Ge6F36 | 14.146 | 8 | −68455.12805 | 0.6460 7.7022 |  |  |
| Our DFT code | hse06 | 500 | K4Ca4Ge6F36 | 13.591 | 4 | −68342.84566 | −0.1432 8.6126 |  |  |
| Our DFT code | hse06 | 500 | K4Ca4Ge6F36 | 13.866 | 4 | −68343.07596 | −0.3168 8.3632 |  |  |
| Our DFT code | hse06 | 500 | K4Ca4Ge6F36 | 14.146 | 4 | −68343.22866 | −0.4860 8.1190 |  |  |
